# HSE06 under pressure for F3-1: Zn5SbSe4SCl3

Its self-consistent runs, the preliminary ones and those for corrections included. Energies and band edges depend on the cutoff and k-points, and different programs and functionals share no zero. A gap that is reported also takes in k-points off these meshes
| Program | Functional | Cutoff (eV) | Cell | Å³/atom | k-points | Energy (eV) | Band edges on its mesh (eV) | Pressure (GPa) | Largest force (eV/Å) |
| --- | --- | --- | --- | --- | --- | --- | --- | --- | --- |
| Our DFT code | r2scan+rvv10 | 500 | Zn5Sb1Se4S1Cl3 | 24.535 | 39 | −49193.58162 | 5.1734 7.0939 | −0.042 | 0.0011 |
| Our DFT code | r2scan+rvv10 | 500 | Zn5Sb1Se4S1Cl3 | 24.782 | 39 | −49193.57364 | 5.0281 6.9717 | −0.379 | 0.0017 |
| Our DFT code | r2scan+rvv10 | 500 | Zn5Sb1Se4S1Cl3 | 24.782 | 39 | −49193.57828 | 5.0417 6.9609 | −0.231 | 0.0010 |
| Our DFT code | r2scan+rvv10 | 500 | Zn5Sb1Se4S1Cl3 | 24.782 | 39 | −49193.57089 | 5.0519 6.8967 | −0.430 | 0.0020 |
| Our DFT code | r2scan+rvv10 | 500 | Zn5Sb1Se4S1Cl3 | 24.535 | 39 | −49193.57984 | 5.1666 7.0824 | −0.035 | 0.0021 |
| Our DFT code | r2scan+rvv10 | 500 | Zn5Sb1Se4S1Cl3 | 24.050 | 39 | −49193.57074 | 5.4468 7.3754 | 0.515 | 0.0006 |
| Our DFT code | r2scan+rvv10 | 500 | Zn5Sb1Se4S1Cl3 | 25.031 | 39 | −49193.57053 | 4.9043 6.8202 | −0.502 | 0.0007 |
| Our DFT code | r2scan+rvv10 | 500 | Zn5Sb1Se4S1Cl3 | 24.050 | 39 | −49193.57078 | 5.4472 7.3759 | 0.519 | 0.0006 |
| Our DFT code | r2scan+rvv10 | 500 | Zn5Sb1Se4S1Cl3 | 25.031 | 39 | −49193.57050 | 4.9039 6.8198 | −0.506 | 0.0007 |
| Our DFT code | hse06 | 500 | Zn5Sb1Se4S1Cl3 | 24.535 | 12 | −49120.57647 | 4.8503 7.3519 |  |  |
| Our DFT code | r2scan+rvv10 | 500 | Zn5Sb1Se4S1Cl3 | 24.050 | 12 | −49193.56995 | 5.4096 7.4452 |  |  |
| Our DFT code | r2scan+rvv10 | 500 | Zn5Sb1Se4S1Cl3 | 24.535 | 12 | −49193.58087 | 5.1408 7.1621 |  |  |
| Our DFT code | r2scan+rvv10 | 500 | Zn5Sb1Se4S1Cl3 | 25.031 | 12 | −49193.56979 | 4.8764 6.8846 |  |  |
| Our DFT code | hse06 | 500 | Zn5Sb1Se4S1Cl3 | 24.050 | 12 | −49120.50005 | 5.1128 7.6287 |  |  |
| Our DFT code | hse06 | 500 | Zn5Sb1Se4S1Cl3 | 24.535 | 12 | −49120.57675 | 4.8454 7.3469 |  |  |
| Our DFT code | hse06 | 500 | Zn5Sb1Se4S1Cl3 | 25.031 | 12 | −49120.63055 | 4.5856 7.0704 |  |  |
